# A shear to the peak of the stress for F1-1: La2GaCu10Si5Sb6

Its self-consistent runs, the preliminary ones and those for corrections included. Energies and band edges depend on the cutoff and k-points, and different programs and functionals share no zero
| Program | Functional | Cutoff (eV) | Cell | Å³/atom | k-points | Energy (eV) | Pressure (GPa) | Largest force (eV/Å) |
| --- | --- | --- | --- | --- | --- | --- | --- | --- |
| Our DFT code | r2scan+rvv10 | 500 | La2Cu10Ga1Si5Sb6 | 18.125 | 33 | −124796.85228 | −0.003 | 0.0042 |
| Our DFT code | r2scan+rvv10 | 500 | La2Cu10Ga1Si5Sb6 | 18.125 | 67 | −124796.86038 | −0.000 | 0.0315 |
| Our DFT code | r2scan+rvv10 | 500 | La2Cu10Ga1Si5Sb6 | 18.125 | 90 | −124796.84187 | 0.021 | 0.0020 |
| Our DFT code | r2scan+rvv10 | 500 | La2Cu10Ga1Si5Sb6 | 18.306 | 90 | −124796.81977 | −0.898 | 0.0009 |
| Our DFT code | r2scan+rvv10 | 500 | La2Cu10Ga1Si5Sb6 | 18.306 | 90 | −124796.82488 | −0.853 | 0.0027 |
| Our DFT code | r2scan+rvv10 | 500 | La2Cu10Ga1Si5Sb6 | 18.306 | 90 | −124796.82519 | −0.856 | 0.0008 |
| Our DFT code | r2scan+rvv10 | 500 | La2Cu10Ga1Si5Sb6 | 18.125 | 90 | −124796.83524 | 0.028 | 0.0005 |
| Our DFT code | r2scan+rvv10 | 500 | La2Cu10Ga1Si5Sb6 | 18.125 | 90 | −124796.83855 | 0.024 | 0.0019 |
| Our DFT code | r2scan+rvv10 | 500 | La2Cu10Ga1Si5Sb6 | 18.130 | 90 | −124796.84261 | 0.002 | 0.0011 |
| Our DFT code | r2scan+rvv10 | 500 | La2Cu10Ga1Si5Sb6 | 18.131 | 90 | −124796.84261 | −0.002 | 0.0021 |
| Our DFT code | r2scan+rvv10 | 500 | La2Cu10Ga1Si5Sb6 | 18.148 | 90 | −124796.70288 | 0.267 | 0.0004 |
| Our DFT code | r2scan+rvv10 | 500 | La2Cu10Ga1Si5Sb6 | 18.181 | 90 | −124796.74388 | 0.274 | 0.0010 |
| Our DFT code | r2scan+rvv10 | 500 | La2Cu10Ga1Si5Sb6 | 18.306 | 90 | −124796.71290 | −0.309 | 0.0011 |
| Our DFT code | r2scan+rvv10 | 500 | La2Cu10Ga1Si5Sb6 | 18.241 | 90 | −124796.75839 | −0.000 | 0.0007 |
| Our DFT code | r2scan+rvv10 | 500 | La2Cu10Ga1Si5Sb6 | 18.241 | 90 | −124796.75874 | 0.002 | 0.0014 |
| Our DFT code | r2scan+rvv10 | 500 | La2Cu10Ga1Si5Sb6 | 18.241 | 90 | −124796.75875 | 0.001 | 0.0017 |
| Our DFT code | r2scan+rvv10 | 500 | La2Cu10Ga1Si5Sb6 | 18.136 | 90 | −124796.81463 | 0.027 | 0.0011 |
| Our DFT code | r2scan+rvv10 | 500 | La2Cu10Ga1Si5Sb6 | 18.136 | 90 | −124796.81568 | 0.017 | 0.0011 |
| Our DFT code | r2scan+rvv10 | 500 | La2Cu10Ga1Si5Sb6 | 18.140 | 90 | −124796.81567 | −0.002 | 0.0016 |
| Our DFT code | r2scan+rvv10 | 500 | La2Cu10Ga1Si5Sb6 | 18.149 | 90 | −124796.77316 | 0.062 | 0.0009 |
| Our DFT code | r2scan+rvv10 | 500 | La2Cu10Ga1Si5Sb6 | 18.160 | 90 | −124796.77432 | 0.057 | 0.0010 |
| Our DFT code | r2scan+rvv10 | 500 | La2Cu10Ga1Si5Sb6 | 18.196 | 90 | −124796.78417 | 0.073 | 0.0007 |
| Our DFT code | r2scan+rvv10 | 500 | La2Cu10Ga1Si5Sb6 | 18.334 | 90 | −124796.69665 | −0.467 | 0.0019 |
| Our DFT code | r2scan+rvv10 | 500 | La2Cu10Ga1Si5Sb6 | 18.214 | 90 | −124796.78615 | 0.006 | 0.0008 |
| Our DFT code | r2scan+rvv10 | 500 | La2Cu10Ga1Si5Sb6 | 18.216 | 90 | −124796.78632 | −0.002 | 0.0013 |
